# A search under pressure: AlCrGaAgBr8O

DFT here is VASP in r²SCAN+rVV10.

P1 at 5 GPa, as DFT relaxed it:
Cm; a 11.918, b 3.496, c 13.892, α 90.0, β 106.4, γ 90.0
Al 2a 0.328 0.000 0.890
Cr 2a 0.243 0.000 0.552
Ga 2a 0.956 0.000 0.077
Ag 2a 0.117 0.500 0.282
Br 2a 0.659 0.500 0.126
Br 2a 0.955 0.000 0.852
Br 2a 0.893 0.000 0.606
Br 2a 0.785 0.500 0.390
Br 2a 0.205 0.500 0.931
Br 2a 0.089 0.500 0.494
Br 2a 0.917 0.000 0.233
Br 2a 0.193 0.000 0.717
O 2a 0.915 0.500 0.021
Al has 6 Br/O at 1.82–2.48 Å; Cr has 6 Br at 2.43–2.53 Å; Ga has 4 Br/O at 1.92–2.35 Å; Ag has 7 Br at 2.77–3.06 Å.

VASP's OSZICAR for P1 at 5 GPa, and the stress from its OUTCAR, to which the script adds a correction for the finite basis (the Pulay stress):
       N       E                     dE             d eps       ncg     rms          rms(c)
DAV:   1    -0.177069011614E+03   -0.17707E+03   -0.39382E-03 10326   0.737E-02    0.625E-01
DAV:   2    -0.177069002163E+03    0.94517E-05   -0.69649E-05 11364   0.578E-02    0.603E-01
DAV:   3    -0.177068483942E+03    0.51822E-03   -0.24243E-05  8376   0.135E-01    0.794E-02
DAV:   4    -0.177068564977E+03   -0.81035E-04   -0.45670E-06  8520   0.402E-02    0.428E-02
DAV:   5    -0.177068506624E+03    0.58353E-04   -0.19215E-06  6864   0.423E-02    0.397E-02
DAV:   6    -0.177068548992E+03   -0.42368E-04   -0.10495E-06  6032   0.291E-02    0.189E-02
DAV:   7    -0.177068538173E+03    0.10819E-04   -0.81596E-07  5832   0.285E-02    0.678E-03
DAV:   8    -0.177068546450E+03   -0.82766E-05   -0.32480E-07  6168   0.114E-02    0.155E-02
DAV:   9    -0.177068537893E+03    0.85569E-05   -0.17623E-07  6128   0.121E-02    0.448E-03
DAV:  10    -0.177068535001E+03    0.28919E-05   -0.17140E-07  6184   0.617E-03
   1 F= -.17706854E+03 E0= -.17706854E+03  d E =-.365818E-18  mag=     3.0000
  in kB      47.10792    46.73793    47.20998     0.00000    -0.00000     0.00108
  external pressure =       47.02 kB  Pullay stress =        0.00 kB

P2 at 5 GPa, as DFT relaxed it:
Cm; a 11.972, b 3.482, c 13.868, α 90.0, β 106.6, γ 90.0
Al 2a 0.032 0.000 0.926
Cr 2a 0.745 0.000 0.450
Ga 2a 0.655 0.000 0.113
Ag 2a 0.873 0.500 0.722
Br 2a 0.330 0.500 0.874
Br 2a 0.023 0.000 0.147
Br 2a 0.095 0.000 0.394
Br 2a 0.203 0.500 0.611
Br 2a 0.774 0.500 0.061
Br 2a 0.899 0.500 0.507
Br 2a 0.070 0.000 0.770
Br 2a 0.795 0.000 0.284
O 2a 0.063 0.500 0.972
Al has 4 Br/O at 1.86–2.34 Å; Cr has 6 Br at 2.42–2.55 Å; Ga has 6 Br/O at 1.95–2.49 Å; Ag has 7 Br at 2.78–3.08 Å.

VASP's OSZICAR for P2 at 5 GPa, and the stress from its OUTCAR, to which the script adds a correction for the finite basis (the Pulay stress):
       N       E                     dE             d eps       ncg     rms          rms(c)
DAV:   1     0.135037191839E+04    0.13504E+04   -0.58145E+04 11890   0.174E+03
DAV:   2     0.153255945388E+02   -0.13350E+04   -0.12527E+04 13534   0.719E+02
DAV:   3    -0.197593937164E+03   -0.21292E+03   -0.20131E+03 15796   0.285E+02
DAV:   4    -0.214983029464E+03   -0.17389E+02   -0.16785E+02 15856   0.836E+01
DAV:   5    -0.216046658669E+03   -0.10636E+01   -0.10374E+01 15056   0.204E+01
DAV:   6    -0.216140583861E+03   -0.93925E-01   -0.92775E-01 15632   0.621E+00    0.286E+01
DAV:   7    -0.178028281831E+03    0.38112E+02   -0.32327E+01 15128   0.802E+01    0.182E+01
DAV:   8    -0.176911858804E+03    0.11164E+01   -0.14342E+01 16784   0.699E+01    0.106E+01
DAV:   9    -0.177013025095E+03   -0.10117E+00   -0.14801E+00 15096   0.116E+01    0.827E+00
DAV:  10    -0.177080026078E+03   -0.67001E-01   -0.14368E+00 16232   0.198E+01    0.467E+00
DAV:  11    -0.177103583623E+03   -0.23558E-01   -0.51634E-01 16752   0.799E+00    0.244E+00
DAV:  12    -0.177124426505E+03   -0.20843E-01   -0.17660E-01 16752   0.925E+00    0.131E+00
DAV:  13    -0.177126679795E+03   -0.22533E-02   -0.49029E-02 15824   0.196E+00    0.104E+00
DAV:  14    -0.177125458874E+03    0.12209E-02   -0.15231E-02 17264   0.223E+00    0.748E-01
DAV:  15    -0.177126258077E+03   -0.79920E-03   -0.12312E-02 16992   0.125E+00    0.500E-01
DAV:  16    -0.177124202750E+03    0.20553E-02   -0.81798E-03 15848   0.179E+00    0.396E-01
DAV:  17    -0.177124337053E+03   -0.13430E-03   -0.19566E-03 13704   0.217E-01    0.422E-01
DAV:  18    -0.177124323773E+03    0.13279E-04   -0.28226E-04 16336   0.147E-01    0.457E-01
DAV:  19    -0.177124515396E+03   -0.19162E-03   -0.27671E-04 15072   0.332E-01    0.676E-01
DAV:  20    -0.177124386969E+03    0.12843E-03   -0.21484E-03 15232   0.898E-01    0.216E-01
DAV:  21    -0.177124496075E+03   -0.10911E-03   -0.12721E-03 15120   0.185E-01    0.328E-01
DAV:  22    -0.177124391764E+03    0.10431E-03   -0.82831E-05 15208   0.565E-02    0.327E-01
DAV:  23    -0.177124042813E+03    0.34895E-03   -0.32834E-04 15248   0.283E-01    0.234E-01
DAV:  24    -0.177124012275E+03    0.30538E-04   -0.15836E-04 12720   0.648E-02    0.209E-01
DAV:  25    -0.177123956721E+03    0.55554E-04   -0.38510E-05 13688   0.908E-02    0.184E-01
DAV:  26    -0.177123938473E+03    0.18248E-04   -0.69359E-05 15264   0.101E-01    0.124E-01
DAV:  27    -0.177123923598E+03    0.14875E-04   -0.12372E-05 10104   0.565E-02    0.103E-01
DAV:  28    -0.177123907713E+03    0.15886E-04   -0.30075E-05 13840   0.593E-02    0.836E-02
DAV:  29    -0.177123901516E+03    0.61965E-05   -0.24775E-05 11984   0.672E-02    0.554E-02
DAV:  30    -0.177123900473E+03    0.10430E-05   -0.13369E-05  9880   0.425E-02
   1 F= -.17712390E+03 E0= -.17712390E+03  d E =-.102222E-21  mag=     3.0000
  in kB      46.65102    46.36222    46.96065    -0.00000     0.00000     0.05686
  external pressure =       46.66 kB  Pullay stress =        0.00 kB

P3 at 5 GPa, as DFT relaxed it:
Cm; a 11.989, b 3.478, c 13.866, α 90.0, β 106.5, γ 90.0
Al 2a 0.039 0.000 0.927
Cr 2a 0.662 0.000 0.112
Ga 2a 0.747 0.000 0.453
Ag 2a 0.880 0.500 0.719
Br 2a 0.337 0.500 0.877
Br 2a 0.032 0.000 0.143
Br 2a 0.096 0.000 0.390
Br 2a 0.207 0.500 0.614
Br 2a 0.781 0.500 0.064
Br 2a 0.906 0.500 0.508
Br 2a 0.076 0.000 0.770
Br 2a 0.798 0.000 0.284
O 2a 0.071 0.500 0.970
Al has 4 Br/O at 1.85–2.33 Å; Cr has 6 Br/O at 1.95–2.47 Å; Ga has 6 Br at 2.41–2.59 Å; Ag has 7 Br at 2.78–3.03 Å.

VASP's OSZICAR for P3 at 5 GPa, and the stress from its OUTCAR, to which the script adds a correction for the finite basis (the Pulay stress):
       N       E                     dE             d eps       ncg     rms          rms(c)
DAV:   1     0.134679720585E+04    0.13468E+04   -0.58196E+04 11916   0.174E+03
DAV:   2     0.131450204629E+02   -0.13337E+04   -0.12510E+04 13554   0.718E+02
DAV:   3    -0.198244773340E+03   -0.21139E+03   -0.20030E+03 15838   0.286E+02
DAV:   4    -0.215315639094E+03   -0.17071E+02   -0.16452E+02 16008   0.826E+01
DAV:   5    -0.216341314030E+03   -0.10257E+01   -0.10015E+01 14904   0.196E+01
DAV:   6    -0.216433147646E+03   -0.91834E-01   -0.90749E-01 15888   0.628E+00    0.287E+01
DAV:   7    -0.178452631630E+03    0.37981E+02   -0.34543E+01 15896   0.822E+01    0.236E+01
DAV:   8    -0.176875926421E+03    0.15767E+01   -0.25732E+01 16696   0.805E+01    0.120E+01
DAV:   9    -0.177064109883E+03   -0.18818E+00   -0.19911E+00 16232   0.124E+01    0.930E+00
DAV:  10    -0.177116736082E+03   -0.52626E-01   -0.18052E+00 16616   0.214E+01    0.523E+00
DAV:  11    -0.177164065753E+03   -0.47330E-01   -0.51538E-01 16632   0.996E+00    0.275E+00
DAV:  12    -0.177189321139E+03   -0.25255E-01   -0.19023E-01 16248   0.588E+00    0.146E+00
DAV:  13    -0.177189058492E+03    0.26265E-03   -0.49246E-02 15368   0.312E+00    0.101E+00
DAV:  14    -0.177189039232E+03    0.19260E-04   -0.31701E-02 17192   0.206E+00    0.782E-01
DAV:  15    -0.177188913733E+03    0.12550E-03   -0.80710E-03 16072   0.126E+00    0.491E-01
DAV:  16    -0.177188721507E+03    0.19223E-03   -0.39508E-03 15912   0.109E+00    0.309E-01
DAV:  17    -0.177188405707E+03    0.31580E-03   -0.15496E-03 16352   0.359E-01    0.206E-01
DAV:  18    -0.177188144568E+03    0.26114E-03   -0.87470E-04 16200   0.360E-01    0.120E-01
DAV:  19    -0.177188053520E+03    0.91047E-04   -0.41536E-04 15888   0.146E-01    0.438E-02
DAV:  20    -0.177188064783E+03   -0.11262E-04   -0.95218E-05 16344   0.997E-02    0.449E-02
DAV:  21    -0.177187994192E+03    0.70590E-04   -0.29872E-05 12784   0.776E-02    0.354E-02
DAV:  22    -0.177188071239E+03   -0.77046E-04   -0.22723E-05 11992   0.763E-02    0.625E-02
DAV:  23    -0.177188084793E+03   -0.13554E-04   -0.84892E-06  9048   0.254E-02    0.814E-02
DAV:  24    -0.177188082944E+03    0.18485E-05   -0.30460E-06  8024   0.276E-02
   1 F= -.17718808E+03 E0= -.17718808E+03  d E =-.218881E-22  mag=     3.0000
  in kB      47.45239    46.62012    47.53607    -0.00000    -0.00000    -0.02350
  external pressure =       47.20 kB  Pullay stress =        0.00 kB

GaAgBr4 at 5 GPa, as DFT relaxed it:
P212121; a 6.147, b 9.547, c 9.985, α 90.0, β 90.0, γ 90.0
Ga 4a 0.458 0.745 0.708
Ag 4a 0.558 0.521 0.160
Br 4a 0.824 0.552 0.392
Br 4a 0.664 0.245 0.211
Br 4a 0.147 0.450 0.087
Br 4a 0.298 0.741 0.918
Ga has 4 Br at 2.31–2.34 Å; Ag has 6 Br at 2.71–2.86 Å.

VASP's OSZICAR for GaAgBr4 at 5 GPa, and the stress from its OUTCAR, to which the script adds a correction for the finite basis (the Pulay stress):
       N       E                     dE             d eps       ncg     rms          rms(c)
DAV:   1    -0.345349381918E+03   -0.34535E+03   -0.66651E+00  4808   0.130E+01    0.419E+00
DAV:   2    -0.345254741491E+03    0.94640E-01   -0.59866E-01  5376   0.939E+00    0.359E+00
DAV:   3    -0.345271611567E+03   -0.16870E-01   -0.26524E-01  6472   0.277E+00    0.299E+00
DAV:   4    -0.345276010831E+03   -0.43993E-02   -0.10807E-01  6328   0.360E+00    0.230E+00
DAV:   5    -0.345269932948E+03    0.60779E-02   -0.40306E-02  5840   0.125E+00    0.138E+00
DAV:   6    -0.345272086809E+03   -0.21539E-02   -0.22509E-02  6544   0.117E+00    0.154E+00
DAV:   7    -0.345272538303E+03   -0.45149E-03   -0.30062E-03  5808   0.194E-01    0.185E+00
DAV:   8    -0.345272506784E+03    0.31520E-04   -0.77741E-04  6264   0.109E-01    0.191E+00
DAV:   9    -0.345271716565E+03    0.79022E-03   -0.13006E-03  6008   0.379E-01    0.122E+00
DAV:  10    -0.345271777738E+03   -0.61174E-04   -0.25752E-04  5824   0.180E-01    0.127E+00
DAV:  11    -0.345271495315E+03    0.28242E-03   -0.21468E-04  6184   0.152E-01    0.100E+00
DAV:  12    -0.345271156241E+03    0.33907E-03   -0.30837E-05  3800   0.356E-02    0.664E-01
DAV:  13    -0.345270902944E+03    0.25330E-03   -0.60977E-05  4280   0.104E-01    0.390E-01
DAV:  14    -0.345270702067E+03    0.20088E-03   -0.42541E-05  3848   0.345E-02    0.175E-01
DAV:  15    -0.345270619443E+03    0.82624E-04   -0.74725E-06  3032   0.316E-02    0.931E-02
DAV:  16    -0.345270561021E+03    0.58422E-04   -0.45785E-06  2920   0.127E-02    0.324E-02
DAV:  17    -0.345270532286E+03    0.28735E-04   -0.26424E-06  2904   0.188E-02    0.403E-03
DAV:  18    -0.345270520043E+03    0.12243E-04   -0.15015E-06  2840   0.132E-02    0.702E-03
DAV:  19    -0.345270520615E+03   -0.57179E-06   -0.17961E-06  2776   0.711E-03
   1 F= -.34527052E+03 E0= -.34527052E+03  d E =-.165815E-13
  in kB      48.07619    47.76649    47.57868     0.00000     0.00000     0.00000
  external pressure =       47.81 kB  Pullay stress =        0.00 kB

Al2O3 at 5 GPa, as DFT relaxed it:
R-3c; a 4.722, b 4.722, c 12.879, α 90.0, β 90.0, γ 120.0
Al 12c 0.333 0.667 0.315
O 18e 0.360 0.333 0.083
Al has 6 O at 1.84–1.95 Å.

VASP's OSZICAR for Al2O3 at 5 GPa, and the stress from its OUTCAR, to which the script adds a correction for the finite basis (the Pulay stress):
       N       E                     dE             d eps       ncg     rms          rms(c)
DAV:   1    -0.951020902638E+02   -0.95102E+02   -0.14327E+00  3392   0.103E+01    0.208E+00
DAV:   2    -0.950835720045E+02    0.18518E-01   -0.90675E-02  4352   0.312E+00    0.210E+00
DAV:   3    -0.950818619487E+02    0.17101E-02   -0.15204E-02  4336   0.874E-01    0.112E+00
DAV:   4    -0.950826440244E+02   -0.78208E-03   -0.25942E-03  4128   0.684E-01    0.422E-01
DAV:   5    -0.950825936272E+02    0.50397E-04   -0.86142E-04  4200   0.224E-01    0.243E-02
DAV:   6    -0.950826007927E+02   -0.71654E-05   -0.74407E-05  4296   0.727E-02    0.259E-02
DAV:   7    -0.950826172620E+02   -0.16469E-04   -0.30267E-06  2544   0.280E-02    0.480E-03
DAV:   8    -0.950826137447E+02    0.35173E-05   -0.14386E-06  2048   0.101E-02    0.227E-03
DAV:   9    -0.950826141678E+02   -0.42310E-06   -0.31745E-07  2048   0.920E-03
   1 F= -.95082614E+02 E0= -.95082614E+02  d E =-.108286E-17
  in kB      47.97935    47.97935    47.74496     0.00000     0.00000     0.00000
  external pressure =       47.90 kB  Pullay stress =        0.00 kB

CrBr3 at 5 GPa, as DFT relaxed it:
R-3; a 6.107, b 6.107, c 17.021, α 90.0, β 90.0, γ 120.0
Cr 6c 0.000 0.000 0.166
Br 18f 0.672 0.665 0.083
Cr has 6 Br at 2.46–2.47 Å.

VASP's OSZICAR for CrBr3 at 5 GPa, and the stress from its OUTCAR, to which the script adds a correction for the finite basis (the Pulay stress):
       N       E                     dE             d eps       ncg     rms          rms(c)
DAV:   1     0.803074641455E+03    0.80307E+03   -0.36500E+04 12176   0.169E+03
DAV:   2    -0.373549003249E+02   -0.84043E+03   -0.79242E+03 14832   0.760E+02
DAV:   3    -0.141644786563E+03   -0.10429E+03   -0.10098E+03 15360   0.250E+02
DAV:   4    -0.146052153180E+03   -0.44074E+01   -0.43329E+01 14408   0.502E+01
DAV:   5    -0.146199672074E+03   -0.14752E+00   -0.14607E+00 14064   0.147E+01
DAV:   6    -0.146208973331E+03   -0.93013E-02   -0.92633E-02 14648   0.264E+00    0.236E+01
DAV:   7    -0.119193832641E+03    0.27015E+02   -0.26943E+01 13848   0.995E+01    0.112E+01
DAV:   8    -0.119456657986E+03   -0.26283E+00   -0.50339E+00 15608   0.426E+01    0.968E+00
DAV:   9    -0.119588379262E+03   -0.13172E+00   -0.39941E-01 13888   0.196E+01    0.696E+00
DAV:  10    -0.119561934671E+03    0.26445E-01   -0.69123E-01 14808   0.140E+01    0.219E+00
DAV:  11    -0.119650388687E+03   -0.88454E-01   -0.10237E-01 14160   0.634E+00    0.140E+00
DAV:  12    -0.119645140124E+03    0.52486E-02   -0.21868E-02 14616   0.472E+00    0.545E-01
DAV:  13    -0.119645695189E+03   -0.55507E-03   -0.46245E-03 12888   0.572E-01    0.183E-01
DAV:  14    -0.119645050591E+03    0.64460E-03   -0.21427E-03 15136   0.118E+00    0.108E-01
DAV:  15    -0.119645036772E+03    0.13819E-04   -0.32261E-04 12456   0.174E-01    0.531E-02
DAV:  16    -0.119645021141E+03    0.15631E-04   -0.50741E-05 13432   0.114E-01    0.356E-02
DAV:  17    -0.119645025570E+03   -0.44290E-05   -0.12892E-05  9328   0.104E-01    0.643E-03
DAV:  18    -0.119645028339E+03   -0.27690E-05   -0.10351E-05  7656   0.427E-02    0.426E-03
DAV:  19    -0.119645026702E+03    0.16372E-05   -0.97992E-07  5496   0.264E-02
   1 F= -.11964503E+03 E0= -.11964503E+03  d E =-.253391E-50  mag=     6.0000
  in kB      45.92833    45.92833    45.94808     0.00004    -0.00000     0.00000
  external pressure =       45.93 kB  Pullay stress =        0.00 kB

AlBr3 at 5 GPa, as DFT relaxed it:
C2/m; a 6.098, b 10.565, c 6.091, α 90.0, β 109.2, γ 90.0
Al 4g 0.000 0.833 0.000
Br 4i 0.238 0.000 0.250
Br 8j 0.748 0.671 0.754
Al has 6 Br at 2.45–2.46 Å.

VASP's OSZICAR for AlBr3 at 5 GPa, and the stress from its OUTCAR, to which the script adds a correction for the finite basis (the Pulay stress):
       N       E                     dE             d eps       ncg     rms          rms(c)
DAV:   1    -0.101387680542E+03   -0.10139E+03   -0.13820E+00  2720   0.668E+00    0.182E+00
DAV:   2    -0.101359925918E+03    0.27755E-01   -0.84042E-02  3160   0.134E+00    0.141E+00
DAV:   3    -0.101358631953E+03    0.12940E-02   -0.38863E-02  3256   0.797E-01    0.831E-01
DAV:   4    -0.101358691774E+03   -0.59821E-04   -0.38856E-03  3168   0.315E-01    0.839E-02
DAV:   5    -0.101358585731E+03    0.10604E-03   -0.41261E-04  3144   0.109E-01    0.252E-02
DAV:   6    -0.101358589841E+03   -0.41108E-05   -0.58869E-05  3472   0.330E-02    0.363E-02
DAV:   7    -0.101358586663E+03    0.31779E-05   -0.50275E-06  2632   0.102E-02    0.661E-03
DAV:   8    -0.101358588011E+03   -0.13471E-05   -0.58847E-07  2080   0.382E-03
   1 F= -.10135859E+03 E0= -.10135859E+03  d E =-.118156E-12
  in kB      49.91386    49.87301    49.74350     0.00000     0.00000    -0.03453
  external pressure =       49.84 kB  Pullay stress =        0.00 kB
